# Thermal expansion and heat capacity: CeV3SbF20, polymorph S11

The nominal charges in CeV3SbF20 are Ce +3, V +4, Sb +5 and F -1.

Thermal expansion and heat capacity of polymorph S11, from harmonic phonons in the learned potential
| At 300 K | Value | Error bar | The bar covers |
| --- | --- | --- | --- |
| Volume expansion, first order (10⁻⁶/K) | 82.4 | ±23.9 | supercell, mesh and strain; the two theories |
| Volume expansion, quasi-harmonic over volume (10⁻⁶/K) | 106.3 | ±23.9 | the two theories |
| Grüneisen parameter, αBV/Cv | 0.46 | ±0.13 | supercell, mesh and strain; the two theories |
| Cp (J/(K mol of atoms)) | 20.28 | ±0.14 | supercell, mesh and strain; the expansion's bar |
| Vibrational entropy (J/(K mol of atoms)) | 24.39 | ±0.01 | supercell, mesh and strain |
| Static bulk modulus (GPa) | 12.9 | ±0.1 | supercell, mesh and strain |
| Bulk modulus, quasi-harmonic over volume (GPa) | 8.5 | not calculated | nothing |
| Cp (J/(g K)) | 0.638 | ±0.004 | supercell, mesh and strain; the expansion's bar |
| Debye temperature of the hot limit, from the mean square frequency (K) | 711 | not calculated | nothing |

Linear expansion of S11 at 300 K, to first order (10⁻⁶/K)
| Run | Along a | Along b | Along c | Least principal value | Middle | Greatest |
| --- | --- | --- | --- | --- | --- | --- |
| Main | 12.0 | 54.6 | 31.1 | −7.4 | 23.6 | 66.2 |
| Repeated with other settings | 11.7 | 55.8 | 30.8 | −10.1 | 24.5 | 68.1 |

Against temperature
| T (K) | Volume expansion, first order (10⁻⁶/K) | Volume expansion, quasi-harmonic over volume (10⁻⁶/K) | Cp, first order (J/(g K)) | Bulk modulus, quasi-harmonic over volume (GPa) |
| --- | --- | --- | --- | --- |
| 100 | 59.3 | 75.9 | 0.319 | 10.2 |
| 200 | 76.2 | 97.1 | 0.530 | 9.4 |
| 300 | 82.4 | 106.3 | 0.638 | 8.5 |
| 400 | 85.3 | 110.8 | 0.697 | 7.7 |

Sources of the error bar on the first-order volume expansion of S11, added in quadrature
| Source | Arithmetic | Change (10⁻⁶/K) |
| --- | --- | --- |
| supercell, mesh and strain | 82.43 − 82.41 | 0.02 |
| the two theories | 106.33 − 82.41 | 23.92 |

Limits and warnings
No bar covers anharmonicity beyond the quasi-harmonic level or the functional's error.
For these phonons DFT's structure of S11 was relaxed afresh in the learned potential, which changed it by 1.9% in volume and up to 0.50 Å in an atom's place. The phonons are those of the result, which can differ from the search's structure too.
The potential has no spins, so magnetic order, its heat capacity and its coupling to the lattice are left out.
In S11 48% of the rms force at 600 K isn't harmonic, so its values at that temperature and above are rough.
No separate long-range electric term is added to the phonons, so the splitting of longitudinal from transverse optical modes is missing at Γ and rough near it.
Values above room temperature assume that the phase survives.

Wall time and hardware
The relaxation and the phonons at rest, under strain and at each volume, with their tests, in the learned potential, for S11 (50 atoms in the cell): 282 s on one H100 and 20 CPU cores, both shared with up to five other calculations.


Relaxed in the learned potential, S11 has the same structure as S8, with no atom over 0.01 Å from its counterpart. So these values
  are that one structure's, and can't tell those polymorphs apart.

The route over volume fits a parabola to the phonons' free energy and entropy. On the same volumes, other polynomials give:
| T (K) | Fit | Volume expansion (10⁻⁶/K) | Bulk modulus (GPa) |
| --- | --- | --- | --- |
| 400 | Parabola, as above | 110.8 | 7.7 |
| 400 | Cubic | 96.7 | 9.3 |
| 400 | Quartic | 103.1 | 9.1 |
So these quasi-harmonic values hang on the fit's order, which no bar covers. The higher orders also follow the noise more, so they
  don't replace the parabola's.